# The study of a defect in HSE06 for RbSbBr6: Rb3Sb5Br28

Its self-consistent runs, the preliminary ones and those for corrections included. Energies and band edges depend on the cutoff and k-points, and different programs and functionals share no zero. A gap that is reported also takes in k-points off these meshes
| Program | Functional | Cutoff (eV) | Cell | Å³/atom | k-points | Energy (eV) | Band edges on its mesh (eV) | Pressure (GPa) | Largest force (eV/Å) |
| --- | --- | --- | --- | --- | --- | --- | --- | --- | --- |
| Our DFT code | r2scan+rvv10 | 500 | Rb2Sb2Br12 | 32.400 | 9 | −53059.55749 | 2.4391 3.7762 | −0.101 | 0.0122 |
| Our DFT code | r2scan+rvv10 | 500 | Rb2Sb2Br12 | 32.240 | 9 | −53059.55822 | 2.4926 3.8377 | 0.002 | 0.0049 |
| Our DFT code | r2scan+rvv10 | 500 | Rb2Sb2Br12 | 32.240 | 23 | −53059.55885 | 2.4971 3.8377 | 0.002 | 0.0051 |
| Our DFT code | r2scan (the frozen core as stored) | 500 | Rb2Sb2Br12 | 32.240 | 9 | −53083.01092 | 2.4963 3.8516 | 0.744 | 0.0215 |
| Our DFT code | r2scan (the frozen core as stored) | 500 | Rb2Sb2Br12 | 32.240 | 23 | −53083.01151 | 2.5008 3.8516 | 0.744 | 0.0211 |
| Our DFT code | r2scan (the frozen core as stored) | 500 | Rb2Sb2Br12 | 32.240 | 23 | −53083.01151 | 2.5008 3.8516 |  |  |
| Our DFT code | hse06 (the frozen core as stored) | 500 | Rb2Sb2Br12 | 32.240 | 6 | −52950.14291 | 2.0211 4.0613 |  |  |
| Our DFT code | r2scan (the frozen core as stored) | 500 | Rb2Sb2Br12 | 32.240 | 18 | −53083.01143 | 2.5000 3.8516 | 0.744 | 0.0212 |
| VASP | r2scan | 330 | Rb2Sb2Br12 | 32.240 | 18 | −252.77027 |  | 0.717 | 0.0326 |
| VASP | r2scan+rvv10 | 330 | Rb2Sb2Br12 | 32.240 | 18 | −249.60330 |  | 0.083 | 0.0077 |
| Our DFT code | r2scan | 500 | Rb2Sb2Br12 | 32.240 | 9 | −53083.01697 | 2.5028 3.8600 | 0.761 | 0.0182 |
| Our DFT code | r2scan | 500 | Rb2Sb2Br12 | 32.240 | 23 | −53083.01756 | 2.5072 3.8600 | 0.761 | 0.0178 |
| Our DFT code | r2scan | 500 | Rb2Sb2Br12 | 32.240 | 9 | −53083.01697 | 2.5028 3.8600 |  |  |
| Our DFT code | r2scan | 500 | Rb2Sb2Br12 | 32.240 | 18 | −53083.01748 | 2.5065 3.8600 |  |  |

Its other runs
| Program | Run | Functional | Cutoff or basis | Atoms | k-mesh | Charge | Energy (eV) | Levels round the gap (eV) |
| --- | --- | --- | --- | --- | --- | --- | --- | --- |
| VASP | supercell | pbesol | 300 eV | 48 | one point |  | −136.72745 | −0.162 −0.159 1.093 1.109 |
| VASP | supercell | pbesol | 300 eV | 47 | one point | -1 | −131.16757 | −0.221 −0.213 0.975 1.033 |
| VASP | supercell | pbesol | 300 eV | 47 | one point | +1 | −130.67464 | −0.300 −0.283 −0.281 0.957 |
| VASP | supercell | pbesol | 300 eV | 47 | one point | +1 | −130.67012 | −0.302 −0.276 −0.259 0.929 |
| VASP | supercell | pbesol | 300 eV | 47 | one point | +1 | −131.12907 | −0.147 −0.128 0.768 0.804 |
| VASP | supercell | pbesol | 300 eV | 47 | one point | +3 | −130.06131 | −0.347 −0.340 −0.327 −0.311 |
| VASP | supercell | pbesol | 300 eV | 47 | one point | +3 | −130.08126 | −0.368 −0.334 −0.302 −0.275 |
| VASP | supercell | pbesol | 300 eV | 47 | one point | +3 | −130.81589 | −0.243 −0.216 −0.183 0.793 |
| VASP | supercell | pbesol | 300 eV | 47 | one point | +3 | −131.08265 | −0.143 −0.116 0.720 0.767; −0.209 −0.138 0.288 0.323 |
| VASP | supercell | pbesol | 300 eV | 47 | one point | -1 | −131.16434 | −0.218 −0.215 0.980 1.026 |
| VASP | supercell | pbesol | 300 eV | 47 | one point |  | −130.94770 | −0.278 −0.270 0.969 1.002; −0.251 −0.238 −0.230 0.978 |
| VASP | supercell | pbesol | 300 eV | 47 | one point |  | −130.39892 | −0.132 0.689 0.738 1.095; −0.149 −0.118 0.775 0.828 |
| VASP | supercell | pbesol | 300 eV | 47 | one point |  | −130.94681 | −0.280 −0.270 0.968 0.995; −0.254 −0.237 −0.229 0.977 |
| VASP | supercell | pbesol | 300 eV | 47 | one point | +2 | −130.99962 | −0.224 −0.201 0.774 0.812; −0.201 −0.159 −0.134 0.785 |
| VASP | supercell | pbesol | 300 eV | 47 | one point | +2 | −131.01886 | −0.187 −0.160 0.760 0.812; −0.171 −0.071 −0.041 0.774 |
| VASP | supercell | pbesol | 300 eV | 47 | one point | +2 | −131.00177 | −0.226 −0.203 0.770 0.810; −0.201 −0.162 −0.136 0.781 |
| VASP | supercell | r2scan+rvv10 | 330 eV | 48 | one point |  | −748.86681 | −0.475 −0.472 1.103 1.115 |
| VASP | supercell | r2scan+rvv10 | 330 eV | 47 | one point | -1 | −730.21755 | −0.532 −0.527 0.969 1.026 |
| VASP | supercell | r2scan+rvv10 | 330 eV | 47 | one point | +1 | −729.29637 | −0.429 −0.416 0.715 0.755 |
| VASP | supercell | r2scan+rvv10 | 330 eV | 47 | one point | +3 | −728.56413 | −0.487 −0.441 0.565 0.615; −0.480 −0.428 0.131 0.153 |
| VASP | supercell | r2scan+rvv10 | 330 eV | 47 | one point | +2 | −728.86302 | −0.531 −0.517 0.725 0.768; −0.483 −0.445 −0.427 0.736 |
| VASP | supercell distorted for a carrier | pbesol | 300 eV | 47 | one point | -1 | −130.65681 | −0.126 0.416 0.997 1.024 |
| VASP | supercell distorted for a carrier | pbesol | 300 eV | 47 | one point | -1 | −130.50113 | 0.037 0.735 0.984 1.027 |
| VASP | supercell distorted for a carrier | pbesol | 300 eV | 47 | one point | -1 | −130.75081 | −0.133 0.485 0.948 1.011 |
| VASP | supercell distorted for a carrier | pbesol | 300 eV | 47 | one point | -1 | −130.73056 | −0.114 0.514 0.954 1.018 |
| VASP | supercell distorted for a carrier | pbesol | 300 eV | 47 | one point | -1 | −130.81933 | −0.194 0.206 0.985 1.039 |
| VASP | supercell distorted for a carrier | r2scan+rvv10 | 330 eV | 47 | one point | -1 | −729.70459 | −0.369 0.305 0.932 1.016 |
| VASP | supercell distorted for a carrier | r2scan+rvv10 | 330 eV | 47 | one point | -1 | −729.57922 | −0.374 0.239 0.996 1.026 |
| VASP | supercell | pbesol | 300 eV | 47 | one point | -1 | −131.16692 | −0.220 −0.212 0.976 1.030 |
| VASP | supercell | pbesol | 300 eV | 47 | one point | -1 | −131.16611 | −0.222 −0.214 0.975 1.035 |
| VASP | supercell | pbesol | 300 eV | 48 | one point |  | −136.72296 | −0.160 −0.156 1.102 1.117 |
| VASP | supercell | hse06 | 330 eV | 47 | one point | +1 | −152.49156 | −0.909 −0.891 0.929 0.975 |
| VASP | supercell | hse06 | 330 eV | 48 | one point |  | −158.64918 | −0.952 −0.951 1.347 1.352 |
| VASP | supercell | hse06 | 330 eV | 47 | one point | -1 | −153.12337 | −1.015 −1.005 1.204 1.267 |
| VASP | supercell | hse06 | 330 eV | 47 | one point |  | −152.45667 | −0.956 −0.921 1.008 1.076; −0.954 −0.920 −0.218 1.048 |
